# The filling of voids for S9: RbYbAu3

Its self-consistent runs, the preliminary ones and those for corrections included. Energies and band edges depend on the cutoff and k-points, and different programs and functionals share no zero
| Program | Functional | Cutoff (eV) | Cell | Å³/atom | k-points | Energy (eV) | Pressure (GPa) | Largest force (eV/Å) |
| --- | --- | --- | --- | --- | --- | --- | --- | --- |
| VASP | r2scan+rvv10 (spin) | 500 | Rb2Yb2Au6 | 30.275 | 10 | −403.55961 |  | 0.1332 |
| VASP | r2scan+rvv10 (spin) | 600 | Rb2Yb2Au6 | 30.363 | 16 | −403.45117 | −0.035 | 0.0128 |
| VASP | r2scan+rvv10 (spin) | 600 | Rb2Yb2Au6 | 30.807 | 16 | −403.45140 | −0.011 | 0.0135 |
| VASP | r2scan+rvv10 (spin) | 500 | Rb2Yb2Au6H1 | 26.137 | 10 | −406.97884 |  | 0.2340 |
| VASP | r2scan+rvv10 (spin) | 600 | Rb2Yb2Au6H1 | 25.699 | 21 | −407.06674 | 0.076 | 0.0168 |
| VASP | r2scan+rvv10 (spin) | 600 | Rb2Yb2Au6H1 | 25.179 | 21 | −407.06646 | −0.029 | 0.0165 |
| VASP | r2scan+rvv10 (spin) | 500 | Rb2Yb2Au6H2 | 28.352 | 10 | −410.04046 |  | 0.0817 |
| VASP | r2scan+rvv10 (spin) | 600 | Rb2Yb2Au6H2 | 28.957 | 16 | −410.00178 | −0.120 | 0.0220 |
| VASP | r2scan+rvv10 (spin) | 600 | Rb2Yb2Au6H2 | 32.489 | 16 | −410.01089 | 0.292 | 0.0498 |
| VASP | r2scan+rvv10 (spin) | 600 | Rb2Yb2Au6H2 | 33.122 | 16 | −410.01256 | 0.000 | 0.0258 |
| VASP | r2scan+rvv10 (spin) | 600 | Rb2Yb2Au6H2 | 36.422 | 16 | −410.01466 | 0.156 | 0.1190 |
| VASP | r2scan+rvv10 (spin) | 500 | Rb2Yb2Au6H2 | 25.456 | 10 | −410.17387 |  | 0.2009 |
| VASP | r2scan+rvv10 | 600 | Rb2Yb2Au6H2 | 24.272 | 16 | −410.15108 | −0.085 | 0.0398 |
| VASP | r2scan+rvv10 | 600 | Rb2Yb2Au6H2 | 24.394 | 21 | −410.17040 | 0.117 | 0.0204 |
| VASP | r2scan+rvv10 (spin) | 500 | Rb2Yb2Au6H1 | 25.699 | 10 | −406.99646 |  | 0.1682 |
| VASP | r2scan+rvv10 (spin) | 600 | Rb2Yb2Au6H1 | 25.349 | 43 | −407.07376 | 0.024 | 0.0066 |
| VASP | r2scan+rvv10 (spin) | 600 | Rb2Yb2Au6H1 | 25.396 | 43 | −407.07395 | −0.009 | 0.0055 |
| VASP | r2scan+rvv10 (spin) | 500 | Rb2Yb2Au6H1 | 25.349 | 58 | −407.00026 |  | 0.0215 |
| VASP | r2scan+rvv10 | 500 | Rb2Yb2Au6H1 | 25.349 | 58 | −407.00021 |  | 0.0228 |
| VASP | r2scan+rvv10 | 600 | Rb2Yb2Au6H1 | 25.448 | 110 | −407.08449 | 0.024 | 0.0140 |
| VASP | r2scan+rvv10 (spin) | 500 | Rb2Au3 | 29.245 | 11 | −181.44996 |  | 0.0590 |
| VASP | r2scan+rvv10 | 600 | Rb2Au3 | 28.391 | 15 | −181.56351 | −0.011 | 0.0015 |
| VASP | r2scan+rvv10 (spin) | 500 | Rb2Au3 | 28.391 | 40 | −181.50052 |  | 0.0124 |
| VASP | r2scan+rvv10 | 500 | Rb2Au3 | 28.391 | 40 | −181.50052 |  | 0.0143 |
| VASP | r2scan+rvv10 | 600 | Rb2Au3 | 28.391 | 65 | −181.50576 | 0.021 | 0.0155 |
| VASP | r2scan+rvv10 (spin) | 500 | Yb1Au2 | 20.716 | 12 | −136.00201 |  | 0.0338 |
| VASP | r2scan+rvv10 (spin) | 600 | Yb1Au2 | 20.397 | 21 | −136.04931 | −0.064 | 0.0077 |
| VASP | r2scan+rvv10 | 500 | Yb1Au2 | 20.397 | 48 | −135.97342 |  | 0.0599 |
| VASP | r2scan+rvv10 (spin) | 500 | Yb1Au2 | 20.397 | 48 | −135.98494 |  | 0.0598 |
| VASP | r2scan+rvv10 (spin) | 500 | Yb2Au4 | 20.397 | 50 | −271.95906 |  | 0.0762 |
| VASP | r2scan+rvv10 (spin) | 500 | Yb1Au2 | 20.397 | 50 | −135.97830 |  | 0.0751 |
| VASP | r2scan+rvv10 (spin) | 500 | Yb2Au4 | 20.397 | 30 | −271.96956 |  | 0.0782 |
| VASP | r2scan+rvv10 (spin) | 500 | Yb1Au2 | 20.397 | 46 | −135.98287 |  | 0.0839 |
| VASP | r2scan+rvv10 (spin) | 600 | Yb1Au2 | 20.397 | 180 | −136.01362 | −0.119 | 0.0552 |
| VASP | r2scan+rvv10 (spin) | 500 | Rb1H1 | 27.110 | 10 | −19.82730 |  | 0.0000 |
| VASP | r2scan+rvv10 | 600 | Rb1H1 | 26.405 | 8 | −19.82993 | 0.004 | 0.0000 |
| VASP | r2scan+rvv10 | 600 | Rb1H1 | 26.405 | 20 | −19.83082 | −0.021 | 0.0000 |
| VASP | r2scan+rvv10 (spin) | 500 | Rb2Au2H4 | 18.648 | 9 | −146.55011 |  | 0.0004 |
| VASP | r2scan+rvv10 | 600 | Rb2Au2H4 | 18.613 | 6 | −146.59850 | −0.005 | 0.0003 |
| VASP | r2scan+rvv10 | 600 | Rb2Au2H4 | 18.613 | 18 | −146.59866 | −0.046 | 0.0008 |
| VASP | r2scan+rvv10 | 600 | Rb2Yb2Au6H1 | 25.448 | 91 | −407.07980 | 0.193 | 0.0229 |
